# A comparison of methods: LiCrGaCuCl6 (part 2 of 2)

The nominal charges in LiCrGaCuCl6 are Li +1, Cr +3, Ga +1, Cu +1 and Cl -1.

VASP's OUTCAR for polymorph S13, relaxed in r2SCAN+D3(BJ)
  FREE ENERGIE OF THE ION-ELECTRON SYSTEM (eV)
  ---------------------------------------------------
  free  energy   TOTEN  =      -187.07307765 eV
  energy  without entropy=     -187.07307765  energy(sigma->0) =     -187.07307765
 Edisp (eV)   -2.21332
  in kB      -3.33426    -3.27800    -3.15230     0.08029     0.12633     0.05070
  external pressure =       -3.25 kB  Pullay stress =        0.00 kB
 VOLUME and BASIS-vectors are now :
 -----------------------------------------------------------------------------
  energy-cutoff  :      600.00
  volume of cell :      445.74
      direct lattice vectors                 reciprocal lattice vectors
     6.221295092 -0.001617790 -0.004698641     0.160796186  0.085024177  0.047454463
    -2.908929971  5.502290029 -0.001745545     0.000065559  0.181784851  0.024213682
    -2.927507568 -1.734085732 13.026620073     0.000058007  0.000055027  0.076786245
  length of vectors
     6.221297077  6.223911325 13.463661627     0.187979919  0.183390400  0.076786286

VASP's OUTCAR for polymorph S13, relaxed in r2SCAN+D4
  FREE ENERGIE OF THE ION-ELECTRON SYSTEM (eV)
  ---------------------------------------------------
  free  energy   TOTEN  =      -186.59329064 eV
  energy  without entropy=     -186.59329064  energy(sigma->0) =     -186.59329064
  Edisp (eV):   -1.71766
  in kB      -3.26049    -3.20972    -3.16510     0.10156     0.15327     0.05699
  external pressure =       -3.21 kB  Pullay stress =        0.00 kB
 VOLUME and BASIS-vectors are now :
 -----------------------------------------------------------------------------
  energy-cutoff  :      600.00
  volume of cell :      449.46
      direct lattice vectors                 reciprocal lattice vectors
     6.237904011  0.003014636 -0.000487300     0.160273038  0.084651105  0.047232192
    -2.912593967  5.516925723 -0.004310097    -0.000085698  0.181234010  0.024170224
    -2.927776078 -1.742937912 13.058576423     0.000005953  0.000062977  0.076587766
  length of vectors
     6.237904758  6.238564869 13.495781694     0.187307597  0.182838654  0.076587792

VASP's OUTCAR for polymorph S13, relaxed in r2SCAN+rVV10
  FREE ENERGIE OF THE ION-ELECTRON SYSTEM (eV)
  ---------------------------------------------------
  free  energy   TOTEN  =      -179.53569126 eV
  energy  without entropy=     -179.53569126  energy(sigma->0) =     -179.53569126
  in kB      -3.08469    -3.38767    -2.94127    -0.18603    -0.26085    -0.13240
  external pressure =       -3.14 kB  Pullay stress =        0.00 kB
 VOLUME and BASIS-vectors are now :
 -----------------------------------------------------------------------------
  energy-cutoff  :      600.00
  volume of cell :      445.34
      direct lattice vectors                 reciprocal lattice vectors
     6.223745602  0.010091551  0.014751672     0.160478583  0.085101378  0.024629269
    -2.914577003  5.495499651  0.002135458    -0.000407544  0.181732427  0.047620831
    -0.188527781 -3.407780829 13.003289390    -0.000181989 -0.000126389  0.076867857
  length of vectors
     6.223771266  6.220553037 13.443736380     0.183309086  0.187868530  0.076868176

VASP's OUTCAR for CrCl2 (C2/m), relaxed in r2SCAN+D3(BJ)
  FREE ENERGIE OF THE ION-ELECTRON SYSTEM (eV)
  ---------------------------------------------------
  free  energy   TOTEN  =       -33.44753295 eV
  energy  without entropy=      -33.44753295  energy(sigma->0) =      -33.44753295
 Edisp (eV)   -0.38078
  in kB      -4.85256    -4.96290    -4.85035    -0.00000     0.00000     0.02023
  external pressure =       -4.89 kB  Pullay stress =        0.00 kB
 VOLUME and BASIS-vectors are now :
 -----------------------------------------------------------------------------
  energy-cutoff  :      600.00
  volume of cell :       68.25
      direct lattice vectors                 reciprocal lattice vectors
     0.000000000 -3.452799515  0.000000000    -0.145693095 -0.289620059 -0.075356052
    -3.438614868  1.726399757  0.013037352    -0.290726665  0.000000000  0.023238528
    -0.459373706  1.726399757 -5.747015815    -0.000659526 -0.000000000 -0.173950632
  length of vectors
     3.452799515  3.847687397  6.018278084     0.332843494  0.291653943  0.173951882

VASP's OUTCAR for CrCl2 (C2/m), relaxed in r2SCAN+D4
  FREE ENERGIE OF THE ION-ELECTRON SYSTEM (eV)
  ---------------------------------------------------
  free  energy   TOTEN  =       -33.37413757 eV
  energy  without entropy=      -33.37413757  energy(sigma->0) =      -33.37413757
  Edisp (eV):   -0.30195
  in kB      -4.82393    -4.72859    -4.66847     0.00000     0.00000     0.09412
  external pressure =       -4.74 kB  Pullay stress =        0.00 kB
 VOLUME and BASIS-vectors are now :
 -----------------------------------------------------------------------------
  energy-cutoff  :      600.00
  volume of cell :       70.45
      direct lattice vectors                 reciprocal lattice vectors
     0.000000000 -3.458403468  0.000000000    -0.142899371 -0.289150763 -0.075950322
    -3.520117655  1.729201734  0.039797048    -0.283845063  0.000000000  0.020905633
    -0.425854250  1.729201734 -5.782012318    -0.001953679 -0.000000000 -0.172806276
  length of vectors
     3.458403468  3.922110496  6.050054291     0.331356070  0.284613888  0.172817320

VASP's OUTCAR for CrCl2 (C2/m), relaxed in r2SCAN+rVV10
  FREE ENERGIE OF THE ION-ELECTRON SYSTEM (eV)
  ---------------------------------------------------
  free  energy   TOTEN  =       -32.24260115 eV
  energy  without entropy=      -32.24260115  energy(sigma->0) =      -32.24260115
  in kB      -4.68804    -4.51110    -4.55780     0.00000    -0.00000     0.12820
  external pressure =       -4.59 kB  Pullay stress =        0.00 kB
 VOLUME and BASIS-vectors are now :
 -----------------------------------------------------------------------------
  energy-cutoff  :      600.00
  volume of cell :       68.08
      direct lattice vectors                 reciprocal lattice vectors
     0.000000000 -3.453915037 -0.000000000    -0.146267535 -0.289526520 -0.074087076
    -3.426319923  1.726957518  0.015648752    -0.291741119 -0.000000000  0.025662888
    -0.505814324  1.726957518 -5.750203826    -0.000793952  0.000000000 -0.173837039
  length of vectors
     3.453915037  3.836964343  6.025203270     0.332729158  0.292867657  0.173838852

VASP's OUTCAR for LiGaCl4, relaxed in r2SCAN+D3(BJ)
  FREE ENERGIE OF THE ION-ELECTRON SYSTEM (eV)
  ---------------------------------------------------
  free  energy   TOTEN  =      -199.55886340 eV
  energy  without entropy=     -199.55886340  energy(sigma->0) =     -199.55886340
 Edisp (eV)   -2.15550
  in kB      -1.23016    -1.36684    -1.09112     0.00000     0.00000     0.00494
  external pressure =       -1.23 kB  Pullay stress =        0.00 kB
 VOLUME and BASIS-vectors are now :
 -----------------------------------------------------------------------------
  energy-cutoff  :      600.00
  volume of cell :      563.33
      direct lattice vectors                 reciprocal lattice vectors
     0.000000000 -6.351327396  0.000000000     0.000000000 -0.157447402  0.000000000
    -6.980428788  0.000000000  0.006806316    -0.143265223  0.000000000 -0.007740769
     0.686569963  0.000000000-12.706954104    -0.000076738  0.000000000 -0.078701212
  length of vectors
     6.351327396  6.980432106 12.725488631     0.157447402  0.143474191  0.078701249

VASP's OUTCAR for LiGaCl4, relaxed in r2SCAN+D4
  FREE ENERGIE OF THE ION-ELECTRON SYSTEM (eV)
  ---------------------------------------------------
  free  energy   TOTEN  =      -199.11559602 eV
  energy  without entropy=     -199.11559602  energy(sigma->0) =     -199.11559602
  Edisp (eV):   -1.69099
  in kB      -2.50694    -2.24669    -2.36746     0.00000     0.00000    -0.19027
  external pressure =       -2.37 kB  Pullay stress =        0.00 kB
 VOLUME and BASIS-vectors are now :
 -----------------------------------------------------------------------------
  energy-cutoff  :      600.00
  volume of cell :      570.02
      direct lattice vectors                 reciprocal lattice vectors
     0.000000000 -6.389146974  0.000000000     0.000000000 -0.156515417  0.000000000
    -6.997280495 -0.000000000 -0.000430312    -0.142912199 -0.000000000 -0.007566224
     0.675038412  0.000000000-12.750246511     0.000004823  0.000000000 -0.078429601
  length of vectors
     6.389146974  6.997280508 12.768103342     0.156515417  0.143112349  0.078429601

VASP's OUTCAR for LiGaCl4, relaxed in r2SCAN+rVV10
  FREE ENERGIE OF THE ION-ELECTRON SYSTEM (eV)
  ---------------------------------------------------
  free  energy   TOTEN  =      -191.50825105 eV
  energy  without entropy=     -191.50825105  energy(sigma->0) =     -191.50825105
  in kB      -1.34650    -1.64258    -1.32813     0.00000     0.00000    -0.03693
  external pressure =       -1.44 kB  Pullay stress =        0.00 kB
 VOLUME and BASIS-vectors are now :
 -----------------------------------------------------------------------------
  energy-cutoff  :      600.00
  volume of cell :      558.78
      direct lattice vectors                 reciprocal lattice vectors
     0.000000000 -6.330613880  0.000000000    -0.000000000 -0.157962564  0.000000000
    -6.967068058  0.000000000 -0.006188725    -0.143525515 -0.000000000 -0.007751112
     0.684157175 -0.000000000-12.668377496     0.000070115  0.000000000 -0.078932920
  length of vectors
     6.330613880  6.967070806 12.686838039     0.157962564  0.143734662  0.078932951

VASP's OUTCAR for Cu, relaxed in r2SCAN+D3(BJ)
  FREE ENERGIE OF THE ION-ELECTRON SYSTEM (eV)
  ---------------------------------------------------
  free  energy   TOTEN  =       -11.14446133 eV
  energy  without entropy=      -11.14296574  energy(sigma->0) =      -11.14371354
 Edisp (eV)   -0.29137
  in kB     -13.86605   -13.86605   -13.86605    -0.00000     0.00000     0.00000
  external pressure =      -13.87 kB  Pullay stress =        0.00 kB
 VOLUME and BASIS-vectors are now :
 -----------------------------------------------------------------------------
  energy-cutoff  :      600.00
  volume of cell :       11.13
      direct lattice vectors                 reciprocal lattice vectors
    -0.000000000  1.771993768  1.771993768    -0.282168035  0.282168035  0.282168035
     1.771993768  0.000000000  1.771993768     0.282168035 -0.282168035  0.282168035
     1.771993768  1.771993768 -0.000000000     0.282168035  0.282168035 -0.282168035
  length of vectors
     2.505977620  2.505977620  2.505977620     0.488729373  0.488729373  0.488729373

VASP's OUTCAR for Cu, relaxed in r2SCAN+D4
  FREE ENERGIE OF THE ION-ELECTRON SYSTEM (eV)
  ---------------------------------------------------
  free  energy   TOTEN  =       -11.05715706 eV
  energy  without entropy=      -11.05565440  energy(sigma->0) =      -11.05640573
  Edisp (eV):   -0.20130
  in kB     -15.65933   -15.65933   -15.65933    -0.00000    -0.00000     0.00000
  external pressure =      -15.66 kB  Pullay stress =        0.00 kB
 VOLUME and BASIS-vectors are now :
 -----------------------------------------------------------------------------
  energy-cutoff  :      600.00
  volume of cell :       11.26
      direct lattice vectors                 reciprocal lattice vectors
     0.000000000  1.779123073  1.779123073    -0.281037331  0.281037331  0.281037331
     1.779123073  0.000000000  1.779123073     0.281037331 -0.281037331  0.281037331
     1.779123073  1.779123073  0.000000000     0.281037331  0.281037331 -0.281037331
  length of vectors
     2.516059980  2.516059980  2.516059980     0.486770936  0.486770936  0.486770936

VASP's OUTCAR for Cu, relaxed in r2SCAN+rVV10
  FREE ENERGIE OF THE ION-ELECTRON SYSTEM (eV)
  ---------------------------------------------------
  free  energy   TOTEN  =       -10.54704461 eV
  energy  without entropy=      -10.54553649  energy(sigma->0) =      -10.54629055
  in kB     -15.59085   -15.59085   -15.59085    -0.00000    -0.00000     0.00000
  external pressure =      -15.59 kB  Pullay stress =        0.00 kB
 VOLUME and BASIS-vectors are now :
 -----------------------------------------------------------------------------
  energy-cutoff  :      600.00
  volume of cell :       11.29
      direct lattice vectors                 reciprocal lattice vectors
     0.000000000  1.780353634  1.780353634    -0.280843081  0.280843081  0.280843081
     1.780353634  0.000000000  1.780353634     0.280843081 -0.280843081  0.280843081
     1.780353634  1.780353634  0.000000000     0.280843081  0.280843081 -0.280843081
  length of vectors
     2.517800255  2.517800255  2.517800255     0.486434485  0.486434485  0.486434485

VASP's OUTCAR for CrCl2 (Pnnm), relaxed in r2SCAN+D3(BJ)
  FREE ENERGIE OF THE ION-ELECTRON SYSTEM (eV)
  ---------------------------------------------------
  free  energy   TOTEN  =       -66.94081473 eV
  energy  without entropy=      -66.94081473  energy(sigma->0) =      -66.94081473
 Edisp (eV)   -0.78333
  in kB      -4.93864    -5.03066    -4.87040     0.00000     0.00000     0.00000
  external pressure =       -4.95 kB  Pullay stress =        0.00 kB
 VOLUME and BASIS-vectors are now :
 -----------------------------------------------------------------------------
  energy-cutoff  :      600.00
  volume of cell :      134.12
      direct lattice vectors                 reciprocal lattice vectors
     0.000000000  0.000000000  3.480046508     0.000000000  0.000000000  0.287352482
     5.893203791  0.000000000  0.000000000     0.169686988  0.000000000  0.000000000
     0.000000000  6.539819461  0.000000000     0.000000000  0.152909420  0.000000000
  length of vectors
     3.480046508  5.893203791  6.539819461     0.287352482  0.169686988  0.152909420

VASP's OUTCAR for CrCl2 (Pnnm), relaxed in r2SCAN+D4
  FREE ENERGIE OF THE ION-ELECTRON SYSTEM (eV)
  ---------------------------------------------------
  free  energy   TOTEN  =       -66.77553445 eV
  energy  without entropy=      -66.77553445  energy(sigma->0) =      -66.77553445
  Edisp (eV):   -0.61100
  in kB      -4.50957    -4.56519    -4.46917     0.00000     0.00000     0.00000
  external pressure =       -4.51 kB  Pullay stress =        0.00 kB
 VOLUME and BASIS-vectors are now :
 -----------------------------------------------------------------------------
  energy-cutoff  :      600.00
  volume of cell :      135.55
      direct lattice vectors                 reciprocal lattice vectors
     0.000000000  0.000000000  3.481852469     0.000000000  0.000000000  0.287203438
     5.927076548  0.000000000  0.000000000     0.168717241  0.000000000  0.000000000
     0.000000000  6.568399666  0.000000000     0.000000000  0.152244085  0.000000000
  length of vectors
     3.481852469  5.927076548  6.568399666     0.287203438  0.168717241  0.152244085

VASP's OUTCAR for CrCl2 (Pnnm), relaxed in r2SCAN+rVV10
  FREE ENERGIE OF THE ION-ELECTRON SYSTEM (eV)
  ---------------------------------------------------
  free  energy   TOTEN  =       -64.51996639 eV
  energy  without entropy=      -64.51996639  energy(sigma->0) =      -64.51996639
  in kB      -6.03919    -5.30173    -5.64090     0.00000     0.00000     0.00000
  external pressure =       -5.66 kB  Pullay stress =        0.00 kB
 VOLUME and BASIS-vectors are now :
 -----------------------------------------------------------------------------
  energy-cutoff  :      600.00
  volume of cell :      134.03
      direct lattice vectors                 reciprocal lattice vectors
     0.000000000  0.000000000  3.483119087     0.000000000  0.000000000  0.287098998
     5.902080240  0.000000000  0.000000000     0.169431787  0.000000000  0.000000000
     0.000000000  6.519693200  0.000000000     0.000000000  0.153381451  0.000000000
  length of vectors
     3.483119087  5.902080240  6.519693200     0.287098998  0.169431787  0.153381451

VASP's OUTCAR for LiCl, relaxed in r2SCAN+D3(BJ)
  FREE ENERGIE OF THE ION-ELECTRON SYSTEM (eV)
  ---------------------------------------------------
  free  energy   TOTEN  =       -14.54370621 eV
  energy  without entropy=      -14.54370621  energy(sigma->0) =      -14.54370621
 Edisp (eV)   -0.21995
  in kB      -0.43198    -0.43198    -0.43198     0.00000     0.00000    -0.00000
  external pressure =       -0.43 kB  Pullay stress =        0.00 kB
 VOLUME and BASIS-vectors are now :
 -----------------------------------------------------------------------------
  energy-cutoff  :      600.00
  volume of cell :       32.50
      direct lattice vectors                 reciprocal lattice vectors
     0.000000000  2.532977416  2.532977416    -0.197396154  0.197396154  0.197396154
     2.532977416 -0.000000000  2.532977416     0.197396154 -0.197396154  0.197396154
     2.532977416  2.532977416 -0.000000000     0.197396154  0.197396154 -0.197396154
  length of vectors
     3.582171015  3.582171015  3.582171015     0.341900168  0.341900168  0.341900168

VASP's OUTCAR for LiCl, relaxed in r2SCAN+D4
  FREE ENERGIE OF THE ION-ELECTRON SYSTEM (eV)
  ---------------------------------------------------
  free  energy   TOTEN  =       -14.42363441 eV
  energy  without entropy=      -14.42363441  energy(sigma->0) =      -14.42363441
  Edisp (eV):   -0.09738
  in kB       0.04583     0.04583     0.04583    -0.00000     0.00000     0.00000
  external pressure =        0.05 kB  Pullay stress =        0.00 kB
 VOLUME and BASIS-vectors are now :
 -----------------------------------------------------------------------------
  energy-cutoff  :      600.00
  volume of cell :       33.07
      direct lattice vectors                 reciprocal lattice vectors
     0.000000000  2.547721435  2.547721435    -0.196253795  0.196253795  0.196253795
     2.547721435 -0.000000000  2.547721435     0.196253795 -0.196253795  0.196253795
     2.547721435  2.547721435 -0.000000000     0.196253795  0.196253795 -0.196253795
  length of vectors
     3.603022207  3.603022207  3.603022207     0.339921544  0.339921544  0.339921544

VASP's OUTCAR for LiCl, relaxed in r2SCAN+rVV10
  FREE ENERGIE OF THE ION-ELECTRON SYSTEM (eV)
  ---------------------------------------------------
  free  energy   TOTEN  =       -14.04105166 eV
  energy  without entropy=      -14.04105166  energy(sigma->0) =      -14.04105166
  in kB      -0.52013    -0.52013    -0.52013     0.00000     0.00000    -0.00000
  external pressure =       -0.52 kB  Pullay stress =        0.00 kB
 VOLUME and BASIS-vectors are now :
 -----------------------------------------------------------------------------
  energy-cutoff  :      600.00
  volume of cell :       32.86
      direct lattice vectors                 reciprocal lattice vectors
     0.000000000  2.542184794  2.542184794    -0.196681217  0.196681217  0.196681217
     2.542184794 -0.000000000  2.542184794     0.196681217 -0.196681217  0.196681217
     2.542184794  2.542184794 -0.000000000     0.196681217  0.196681217 -0.196681217
  length of vectors
     3.595192214  3.595192214  3.595192214     0.340661861  0.340661861  0.340661861

VASP's OUTCAR for GaCl3 gas, relaxed in r2SCAN+D3(BJ)
  FREE ENERGIE OF THE ION-ELECTRON SYSTEM (eV)
  ---------------------------------------------------
  free  energy   TOTEN  =       -34.14960028 eV
  energy  without entropy=      -34.14960028  energy(sigma->0) =      -34.14960028
 Edisp (eV)   -0.03544
  in kB      -0.05729    -0.05395    -0.05196    -0.00005     0.00129     0.00008
  external pressure =       -0.05 kB  Pullay stress =        0.00 kB
 VOLUME and BASIS-vectors are now :
 -----------------------------------------------------------------------------
  energy-cutoff  :      600.00
  volume of cell :     2757.52
      direct lattice vectors                 reciprocal lattice vectors
    13.621120000  0.000000000  0.000000000     0.073415402 -0.000000000 -0.000000000
     0.000000000 13.714210000  0.000000000     0.000000000  0.072917069 -0.000000000
     0.000000000  0.000000000 14.761640000     0.000000000 -0.000000000  0.067743150
  length of vectors
    13.621120000 13.714210000 14.761640000     0.073415402  0.072917069  0.067743150

VASP's OUTCAR for GaCl3 gas, relaxed in r2SCAN+D4
  FREE ENERGIE OF THE ION-ELECTRON SYSTEM (eV)
  ---------------------------------------------------
  free  energy   TOTEN  =       -34.14803868 eV
  energy  without entropy=      -34.14803868  energy(sigma->0) =      -34.14803868
  Edisp (eV):   -0.03386
  in kB      -0.05551    -0.05172    -0.04956    -0.00086     0.00086    -0.00048
  external pressure =       -0.05 kB  Pullay stress =        0.00 kB
 VOLUME and BASIS-vectors are now :
 -----------------------------------------------------------------------------
  energy-cutoff  :      600.00
  volume of cell :     2757.52
      direct lattice vectors                 reciprocal lattice vectors
    13.621120000  0.000000000 -0.000000000     0.073415402 -0.000000000 -0.000000000
     0.000000000 13.714210000  0.000000000    -0.000000000  0.072917069 -0.000000000
     0.000000000  0.000000000 14.761640000     0.000000000 -0.000000000  0.067743150
  length of vectors
    13.621120000 13.714210000 14.761640000     0.073415402  0.072917069  0.067743150

VASP's OUTCAR for GaCl3 gas, relaxed in r2SCAN+rVV10
  FREE ENERGIE OF THE ION-ELECTRON SYSTEM (eV)
  ---------------------------------------------------
  free  energy   TOTEN  =       -32.57125144 eV
  energy  without entropy=      -32.57125144  energy(sigma->0) =      -32.57125144
  in kB      -0.05644    -0.05145    -0.04884    -0.00063    -0.00141     0.00035
  external pressure =       -0.05 kB  Pullay stress =        0.00 kB
 VOLUME and BASIS-vectors are now :
 -----------------------------------------------------------------------------
  energy-cutoff  :      600.00
  volume of cell :     2757.52
      direct lattice vectors                 reciprocal lattice vectors
    13.621120000  0.000000000  0.000000000     0.073415402 -0.000000000 -0.000000000
     0.000000000 13.714210000 -0.000000000    -0.000000000  0.072917069  0.000000000
     0.000000000 -0.000000000 14.761640000    -0.000000000  0.000000000  0.067743150
  length of vectors
    13.621120000 13.714210000 14.761640000     0.073415402  0.072917069  0.067743150

VASP's OUTCAR for Li2CrCl4, relaxed in r2SCAN+D3(BJ)
  FREE ENERGIE OF THE ION-ELECTRON SYSTEM (eV)
  ---------------------------------------------------
  free  energy   TOTEN  =       -62.49830633 eV
  energy  without entropy=      -62.49830633  energy(sigma->0) =      -62.49830633
 Edisp (eV)   -0.81520
  in kB      -2.84878    -2.83096    -2.85240     0.00000     0.00000     0.09217
  external pressure =       -2.84 kB  Pullay stress =        0.00 kB
 VOLUME and BASIS-vectors are now :
 -----------------------------------------------------------------------------
  energy-cutoff  :      600.00
  volume of cell :      133.42
      direct lattice vectors                 reciprocal lattice vectors
    -0.182136618  0.000000000  3.685364049     0.000196407 -0.000000000  0.271353321
     3.628613285 -4.988548625 -0.002626413     0.137798615 -0.100229553  0.006810229
     3.628613285  4.988548625 -0.002626413     0.137798615  0.100229553  0.006810229
  length of vectors
     3.689862046  6.168667494  6.168667494     0.271353392  0.170530938  0.170530938

VASP's OUTCAR for Li2CrCl4, relaxed in r2SCAN+D4
  FREE ENERGIE OF THE ION-ELECTRON SYSTEM (eV)
  ---------------------------------------------------
  free  energy   TOTEN  =       -62.17727359 eV
  energy  without entropy=      -62.17727359  energy(sigma->0) =      -62.17727359
  Edisp (eV):   -0.48335
  in kB      -2.83381    -2.79185    -2.83348     0.00000     0.00000     0.03995
  external pressure =       -2.82 kB  Pullay stress =        0.00 kB
 VOLUME and BASIS-vectors are now :
 -----------------------------------------------------------------------------
  energy-cutoff  :      600.00
  volume of cell :      135.63
      direct lattice vectors                 reciprocal lattice vectors
    -0.189584030  0.000000000  3.705491229     0.000639991  0.000000000  0.269902496
     3.655226073 -5.007595414 -0.008667242     0.136807042 -0.099848322  0.006999458
     3.655226073  5.007595414 -0.008667242     0.136807042  0.099848322  0.006999458
  length of vectors
     3.710337903  6.199739075  6.199739075     0.269903255  0.169513559  0.169513559

VASP's OUTCAR for Li2CrCl4, relaxed in r2SCAN+rVV10
  FREE ENERGIE OF THE ION-ELECTRON SYSTEM (eV)
  ---------------------------------------------------
  free  energy   TOTEN  =       -60.29303236 eV
  energy  without entropy=      -60.29303236  energy(sigma->0) =      -60.29303236
  in kB      -2.19864    -2.19943    -2.36250     0.00000     0.00000     0.36561
  external pressure =       -2.25 kB  Pullay stress =        0.00 kB
 VOLUME and BASIS-vectors are now :
 -----------------------------------------------------------------------------
  energy-cutoff  :      600.00
  volume of cell :      134.33
      direct lattice vectors                 reciprocal lattice vectors
    -0.183088395 -0.000000000  3.691995382    -0.000232123  0.000000000  0.270844732
     3.637761356 -5.000797319  0.003117688     0.137441328 -0.099984056  0.006815803
     3.637761356  5.000797319  0.003117688     0.137441328  0.099984056  0.006815803
  length of vectors
     3.696532329  6.183954336  6.183954336     0.270844832  0.170098163  0.170098163
